# Excerpts of the DFT runs: RbMg2Tl4HgI10

Calculated with VASP (r²SCAN+rVV10).

The nominal charges in RbMg2Tl4HgI10 are Rb +1, Mg +2, Tl +1, Hg +1 and I -1.

VASP, the last line of OSZICAR for every state that had DFT:
polymorph F1, state F1-1, 36 atoms: 1 F= -.10869322E+04 E0= -.10869322E+04  d E =-.106779E-34
    E0 / atoms = -1086.93220 / 36 = -30.19256 eV
polymorph F1, state F1-2, 36 atoms: 1 F= -.10868998E+04 E0= -.10868998E+04  d E =-.389146E-16
    E0 / atoms = -1086.89980 / 36 = -30.19166 eV
polymorph S27, state S27, 36 atoms: 1 F= -.10867806E+04 E0= -.10867806E+04  d E =-.799561E-36
    E0 / atoms = -1086.78060 / 36 = -30.18835 eV
polymorph F3, state F3-1, 36 atoms: 1 F= -.10867293E+04 E0= -.10867293E+04  d E =-.378771E-37
    E0 / atoms = -1086.72930 / 36 = -30.18692 eV
polymorph F1, state F1-13, 36 atoms: 1 F= -.10867278E+04 E0= -.10867278E+04  d E =-.118864E-40
    E0 / atoms = -1086.72780 / 36 = -30.18688 eV
polymorph S118, state S118, 36 atoms: 1 F= -.10866488E+04 E0= -.10866488E+04  d E =-.134807E-33
    E0 / atoms = -1086.64880 / 36 = -30.18469 eV
polymorph F3, state F3-3, 36 atoms: 1 F= -.10866361E+04 E0= -.10866361E+04  d E =-.134742E-31
    E0 / atoms = -1086.63610 / 36 = -30.18434 eV
polymorph F3, state F3-6, 36 atoms: 1 F= -.10865511E+04 E0= -.10865511E+04  d E =-.307678E-32
    E0 / atoms = -1086.55110 / 36 = -30.18197 eV
polymorph S14, state F2-1, 36 atoms: 1 F= -.10865471E+04 E0= -.10865471E+04  d E =-.967206E-28
    E0 / atoms = -1086.54710 / 36 = -30.18186 eV
polymorph F1, state F1-28, 36 atoms: 1 F= -.10865437E+04 E0= -.10865437E+04  d E =-.497356E-43
    E0 / atoms = -1086.54370 / 36 = -30.18177 eV
polymorph S14, state S14, 36 atoms: 1 F= -.10865380E+04 E0= -.10865380E+04  d E =-.687138E-27
    E0 / atoms = -1086.53800 / 36 = -30.18161 eV
polymorph S14, state S46, 36 atoms: 1 F= -.10865034E+04 E0= -.10865034E+04  d E =-.650609E-21
    E0 / atoms = -1086.50340 / 36 = -30.18065 eV
polymorph S253, state S253, 36 atoms: 1 F= -.10864848E+04 E0= -.10864848E+04  d E =-.250817E-21
    E0 / atoms = -1086.48480 / 36 = -30.18013 eV
polymorph S33, state S33, 36 atoms: 1 F= -.10864787E+04 E0= -.10864787E+04  d E =-.111711E-34
    E0 / atoms = -1086.47870 / 36 = -30.17996 eV
polymorph S65, state S92, 36 atoms: 1 F= -.10864775E+04 E0= -.10864775E+04  d E =-.206335E-40
    E0 / atoms = -1086.47750 / 36 = -30.17993 eV
polymorph S65, state S65, 36 atoms: 1 F= -.10864768E+04 E0= -.10864768E+04  d E =-.340350E-40
    E0 / atoms = -1086.47680 / 36 = -30.17991 eV
polymorph S48, state S48, 36 atoms: 1 F= -.10864478E+04 E0= -.10864478E+04  d E =-.260763E-13
    E0 / atoms = -1086.44780 / 36 = -30.17911 eV
polymorph F3, state F3-28, 36 atoms: 1 F= -.10864435E+04 E0= -.10864435E+04  d E =-.861102E-33
    E0 / atoms = -1086.44350 / 36 = -30.17899 eV
polymorph S48, state S75, 36 atoms: 1 F= -.10864358E+04 E0= -.10864358E+04  d E =-.139804E-16
    E0 / atoms = -1086.43580 / 36 = -30.17877 eV
polymorph S48, state S55, 36 atoms: 1 F= -.10864343E+04 E0= -.10864343E+04  d E =-.154770E-32
    E0 / atoms = -1086.43430 / 36 = -30.17873 eV
polymorph S378, state S378, 36 atoms: 1 F= -.10863768E+04 E0= -.10863768E+04  d E =-.911095E-25
    E0 / atoms = -1086.37680 / 36 = -30.17713 eV
polymorph S253, state S418, 36 atoms: 1 F= -.10863161E+04 E0= -.10863161E+04  d E =-.174685E-12
    E0 / atoms = -1086.31610 / 36 = -30.17545 eV
polymorph S639, state S639, 36 atoms: 1 F= -.10861355E+04 E0= -.10861355E+04  d E =-.168536E-19
    E0 / atoms = -1086.13550 / 36 = -30.17043 eV
polymorph S696, state S696, 36 atoms: 1 F= -.10859138E+04 E0= -.10859138E+04  d E =-.459024E-18
    E0 / atoms = -1085.91380 / 36 = -30.16427 eV
polymorph S1061, state S1061, 36 atoms: 1 F= -.10859011E+04 E0= -.10859011E+04  d E =-.123193E-41
    E0 / atoms = -1085.90110 / 36 = -30.16392 eV
polymorph F1, state F1-SQS, 36 atoms: 1 F= -.10852914E+04 E0= -.10852914E+04  d E =-.247117E-25
    E0 / atoms = -1085.29140 / 36 = -30.14698 eV
polymorph F4, state F4-1, 36 atoms: 1 F= -.10844243E+04 E0= -.10844243E+04  d E =-.224155E-51
    E0 / atoms = -1084.42430 / 36 = -30.12290 eV
The same for the competing phases that are in no reaction up to 1200 K:
IRb (a lone molecule), 2 atoms: 1 F= -.41695664E+02 E0= -.41695664E+02  d E =-.293407E-23
    E0 / atoms = -41.69566 / 2 = -20.84783 eV
I2 (a lone molecule), 2 atoms: 1 F= -.47903294E+02 E0= -.47903294E+02  d E =-.105164E-19
    E0 / atoms = -47.90329 / 2 = -23.95165 eV

VASP's OSZICAR for state F1-1:
       N       E                     dE             d eps       ncg     rms          rms(c)
DAV:   1    -0.108720212763E+04   -0.10872E+04   -0.84131E+00  7125   0.155E+01    0.116E+01
DAV:   2    -0.108705528903E+04    0.14684E+00   -0.20214E+00  7395   0.565E+00    0.103E+01
DAV:   3    -0.108695093148E+04    0.10436E+00   -0.23258E-01  7905   0.240E+00    0.512E+00
DAV:   4    -0.108693410345E+04    0.16828E-01   -0.12320E-01  7755   0.953E-01    0.989E-01
DAV:   5    -0.108693398510E+04    0.11835E-03   -0.40946E-02  8100   0.502E-01    0.101E+00
DAV:   6    -0.108693263521E+04    0.13499E-02   -0.51404E-03  8085   0.327E-01    0.701E-01
DAV:   7    -0.108693244061E+04    0.19460E-03   -0.19127E-03  7785   0.168E-01    0.799E-01
DAV:   8    -0.108693219814E+04    0.24247E-03   -0.11014E-03  6870   0.131E-01    0.789E-01
DAV:   9    -0.108693221001E+04   -0.11864E-04   -0.29878E-04  8040   0.469E-02    0.457E-01
DAV:  10    -0.108693220685E+04    0.31557E-05   -0.10292E-04  5550   0.408E-02
   1 F= -.10869322E+04 E0= -.10869322E+04  d E =-.297801E-29

VASP's OUTCAR for state F1-1, positions and forces, with the atoms in the order Mg Mg Mg Mg Rb Rb I I I I I I I I I I I I I I I I I I I I Hg Hg Tl Tl Tl Tl Tl Tl Tl Tl:
 POSITION                                       TOTAL-FORCE (eV/Angst)
 -----------------------------------------------------------------------------------
     -1.98230     -2.96727     -2.61888        -0.000707     -0.006303     -0.000565
     -1.97558     -9.73871     -2.60960         0.009199      0.008360     -0.010016
     -6.03333     -2.96727     -7.61215         0.000707     -0.006303      0.000565
     -6.04006     -9.73871     -7.62143        -0.009199      0.008360      0.010016
     -4.00782     -6.39029     -5.11551        -0.000000      0.001332      0.000000
      0.00000     -6.36840      0.00000        -0.000000      0.002297      0.000000
     -0.67402     -0.91734     -3.78799        -0.010942     -0.001292      0.014451
     -6.05251     -9.73510     -4.90848        -0.009899     -0.002404     -0.010351
     -8.43793     -3.15280     -0.10897         0.003551     -0.001563      0.007733
     -3.30414     -7.58003     -1.53571         0.004648     -0.000638     -0.002121
     -0.81013     -6.35853     -7.64538         0.009983      0.002228     -0.006275
     -0.67735    -12.89281     -7.76949        -0.010899      0.004030      0.015634
     -7.20550     -6.35853     -2.58565        -0.009983      0.002228      0.006275
     -7.33828    -12.89281     -2.46153         0.010899      0.004030     -0.015634
     -9.86830     -9.56168     -1.95673        -0.000731     -0.001001     -0.013467
     -4.66600     -2.97561     -3.17481         0.012762      0.000112      0.004702
      1.85267     -9.56168     -8.27429         0.000731     -0.001001      0.013467
     -3.34963     -2.97561     -7.05621        -0.012762      0.000112     -0.004702
     -1.96312     -9.73510     -5.32255         0.009899     -0.002404      0.010351
     -7.34644     -5.16047     -6.61218         0.013812      0.007657     -0.011898
     -4.54626    -11.78207     -8.60858        -0.000925     -0.004443     -0.001478
      0.42230     -3.15280    -10.12205        -0.003551     -0.001563     -0.007733
     -7.34161     -0.91734     -6.44304         0.010942     -0.001292     -0.014451
     -4.71149     -7.58003     -8.69532        -0.004648     -0.000638      0.002121
     -3.46937    -11.78207     -1.62245         0.000925     -0.004443      0.001478
     -0.66919     -5.16047     -3.61885        -0.013812      0.007657      0.011898
     -9.51706    -12.86474     -0.82859        -0.009802     -0.000936      0.007258
      1.50143    -12.86474     -9.40243         0.009802     -0.000936     -0.007258
     -6.39939     -9.45186     -1.46664        -0.038391     -0.002663     -0.040981
     -8.14010     -3.21365     -3.66913         0.035134      0.000303      0.051495
     -1.61624     -9.45186     -8.76439         0.038391     -0.002663      0.040981
      0.12447     -3.21365     -6.56189        -0.035134      0.000303     -0.051495
     -4.00782    -12.83819     -5.11551        -0.000000     -0.000485     -0.000000
     -5.25756     -5.05674     -0.00000        -0.000000      0.017439      0.000000
     -5.25756     -1.27312     -0.00000        -0.000000     -0.024840      0.000000
      1.24975     -7.94912     -5.11551        -0.000000      0.001362     -0.000000
 -----------------------------------------------------------------------------------
    total drift:                                0.000000     -0.000330     -0.000000
